# A search under pressure: LuGa2W3

DFT here is VASP in r²SCAN+rVV10.

S1 at 5 GPa, as DFT relaxed it:
P21/m; a 6.511, b 4.375, c 14.126, α 90.0, β 96.6, γ 90.0
Lu 2e 0.213 0.750 0.853
Lu 2e 0.287 0.250 0.147
Ga 2e 0.444 0.250 0.789
Ga 2e 0.466 0.750 0.037
Ga 2e 0.951 0.250 0.789
Ga 2e 0.052 0.750 0.037
W 2e 0.375 0.250 0.498
W 2e 0.663 0.250 0.651
W 2e 0.415 0.750 0.662
W 2e 0.874 0.250 0.498
W 2e 0.163 0.250 0.650
W 2e 0.916 0.750 0.662
Lu has 12 or 16 neighbours at 2.86–3.59 Å; Ga has 9 or 10 neighbours at 2.45–3.29 Å; W has 10 to 14 neighbours at 2.53–3.26 Å.

VASP's OSZICAR for S1 at 5 GPa, and the stress from its OUTCAR, to which the script adds a correction for the finite basis (the Pulay stress):
       N       E                     dE             d eps       ncg     rms          rms(c)
DAV:   1    -0.885931007362E+03   -0.88593E+03   -0.28496E+01 27660   0.319E+01    0.956E+01
DAV:   2    -0.889678567547E+03   -0.37476E+01   -0.83395E+01 28065   0.345E+01    0.489E+01
DAV:   3    -0.899707138466E+03   -0.10029E+02   -0.15564E+02 29025   0.703E+01    0.636E+01
DAV:   4    -0.879760914464E+03    0.19946E+02   -0.14755E+02 28155   0.291E+01    0.128E+01
DAV:   5    -0.880391865004E+03   -0.63095E+00   -0.13174E+01 26085   0.141E+01    0.331E+01
DAV:   6    -0.880635808992E+03   -0.24394E+00   -0.18991E+00 27225   0.375E+00    0.223E+01
DAV:   7    -0.880683097385E+03   -0.47288E-01   -0.14074E-01 29715   0.137E+00    0.221E+01
DAV:   8    -0.880781878722E+03   -0.98781E-01   -0.67028E-02 29145   0.306E+00    0.236E+01
DAV:   9    -0.880671883240E+03    0.11000E+00   -0.23615E-01 26760   0.293E+00    0.751E+00
DAV:  10    -0.880440991753E+03    0.23089E+00   -0.39494E-01 29550   0.568E+00    0.631E+00
DAV:  11    -0.880442125543E+03   -0.11338E-02   -0.10535E-01 25965   0.136E+00    0.568E+00
DAV:  12    -0.880449534682E+03   -0.74091E-02   -0.12025E-02 31080   0.525E-01    0.599E+00
DAV:  13    -0.880441442396E+03    0.80923E-02   -0.35432E-03 26925   0.478E-01    0.547E+00
DAV:  14    -0.880413585997E+03    0.27856E-01   -0.49429E-02 28380   0.250E+00    0.326E+00
DAV:  15    -0.880410226757E+03    0.33592E-02   -0.21741E-02 29385   0.111E+00    0.212E+00
DAV:  16    -0.880410959084E+03   -0.73233E-03   -0.71278E-03 24270   0.284E-01    0.182E+00
DAV:  17    -0.880410963476E+03   -0.43925E-05   -0.56613E-04 31485   0.874E-02    0.173E+00
DAV:  18    -0.880410703703E+03    0.25977E-03   -0.15076E-04 24795   0.110E-01    0.136E+00
DAV:  19    -0.880410309928E+03    0.39377E-03   -0.12756E-03 26100   0.255E-01    0.211E+00
DAV:  20    -0.880410346413E+03   -0.36485E-04   -0.39530E-03 27195   0.355E-01    0.216E+00
DAV:  21    -0.880410346608E+03   -0.19482E-06   -0.80299E-04 24975   0.104E-01    0.198E+00
DAV:  22    -0.880410007528E+03    0.33908E-03   -0.25871E-04 27690   0.104E-01    0.155E+00
DAV:  23    -0.880409808436E+03    0.19909E-03   -0.10705E-04 26580   0.108E-01    0.124E+00
DAV:  24    -0.880409669351E+03    0.13908E-03   -0.45228E-05 22635   0.476E-02    0.114E+00
DAV:  25    -0.880409438602E+03    0.23075E-03   -0.83904E-05 24840   0.725E-02    0.950E-01
DAV:  26    -0.880409206545E+03    0.23206E-03   -0.14860E-04 26400   0.101E-01    0.708E-01
DAV:  27    -0.880409115590E+03    0.90955E-04   -0.14101E-04 25425   0.659E-02    0.596E-01
DAV:  28    -0.880409061137E+03    0.54453E-04   -0.51602E-05 18210   0.524E-02    0.510E-01
DAV:  29    -0.880409050510E+03    0.10627E-04   -0.32896E-05 16785   0.443E-02    0.404E-01
DAV:  30    -0.880409051564E+03   -0.10542E-05   -0.20302E-05 16365   0.471E-02
   1 F= -.88040905E+03 E0= -.88039646E+03  d E =-.251752E-01
  in kB      42.76763    42.91182    43.71760     0.00000     0.00000     0.04339
  external pressure =       43.13 kB  Pullay stress =        0.00 kB

S2 at 5 GPa, as DFT relaxed it:
Cmcm; a 4.368, b 28.101, c 6.509, α 90.0, β 90.0, γ 90.0
Lu 4c 0.500 0.824 0.250
Lu 4c 0.000 0.676 0.250
Ga 8f 0.000 0.855 0.497
Ga 8f 0.000 0.769 0.543
W 4a 0.000 0.000 0.500
W 8f 0.500 0.919 0.500
W 4c 0.500 0.000 0.250
W 4c 0.000 0.924 0.250
W 4c 0.500 0.576 0.250
Lu has 12 or 16 neighbours at 2.85–3.57 Å; Ga has 9 or 10 neighbours at 2.45–3.29 Å; W has 10 to 14 neighbours at 2.52–3.26 Å.

VASP's OSZICAR for S2 at 5 GPa, and the stress from its OUTCAR, to which the script adds a correction for the finite basis (the Pulay stress):
       N       E                     dE             d eps       ncg     rms          rms(c)
DAV:   1    -0.889616873919E+03   -0.88962E+03   -0.40099E+01 25880   0.446E+01    0.105E+02
DAV:   2    -0.886279932563E+03    0.33369E+01   -0.74468E+01 26200   0.356E+01    0.495E+01
DAV:   3    -0.889513589044E+03   -0.32337E+01   -0.63430E+01 26536   0.690E+01    0.635E+01
DAV:   4    -0.884017956130E+03    0.54956E+01   -0.57854E+01 26752   0.271E+01    0.192E+01
DAV:   5    -0.880102015934E+03    0.39159E+01   -0.19378E+01 25320   0.127E+01    0.157E+01
DAV:   6    -0.880520004178E+03   -0.41799E+00   -0.39926E+00 25112   0.538E+00    0.156E+01
DAV:   7    -0.880559334711E+03   -0.39331E-01   -0.37628E-01 26232   0.188E+00    0.146E+01
DAV:   8    -0.880599267980E+03   -0.39933E-01   -0.36345E-02 26680   0.153E+00    0.136E+01
DAV:   9    -0.880483050515E+03    0.11622E+00   -0.30552E-01 22856   0.462E+00    0.124E+01
DAV:  10    -0.880681824187E+03   -0.19877E+00   -0.16027E+00 23088   0.914E+00    0.345E+01
DAV:  11    -0.880600571372E+03    0.81253E-01   -0.37848E-01 23664   0.406E+00    0.298E+01
DAV:  12    -0.880526904524E+03    0.73667E-01   -0.66616E-02 24912   0.155E+00    0.258E+01
DAV:  13    -0.880416693102E+03    0.11021E+00   -0.12878E-01 23832   0.279E+00    0.153E+01
DAV:  14    -0.880390595072E+03    0.26098E-01   -0.80279E-02 25712   0.238E+00    0.942E+00
DAV:  15    -0.880404752093E+03   -0.14157E-01   -0.27334E-02 23976   0.120E+00    0.111E+01
DAV:  16    -0.880409432993E+03   -0.46809E-02   -0.50459E-03 27600   0.411E-01    0.114E+01
DAV:  17    -0.880390106990E+03    0.19326E-01   -0.19482E-02 24656   0.115E+00    0.727E+00
DAV:  18    -0.880382955318E+03    0.71517E-02   -0.19192E-02 25368   0.121E+00    0.324E+00
DAV:  19    -0.880383010511E+03   -0.55192E-04   -0.90553E-03 24784   0.441E-01    0.251E+00
DAV:  20    -0.880383161324E+03   -0.15081E-03   -0.30378E-03 27848   0.241E-01    0.144E+00
DAV:  21    -0.880383437463E+03   -0.27614E-03   -0.88422E-03 24384   0.960E-01    0.962E-01
DAV:  22    -0.880383421668E+03    0.15795E-04   -0.26864E-03 26056   0.202E-01    0.929E-01
DAV:  23    -0.880383061977E+03    0.35969E-03   -0.54362E-04 23944   0.219E-01    0.526E-01
DAV:  24    -0.880382786052E+03    0.27592E-03   -0.28701E-04 23392   0.106E-01    0.133E-01
DAV:  25    -0.880382760192E+03    0.25860E-04   -0.12143E-04 22616   0.558E-02    0.211E-01
DAV:  26    -0.880382837635E+03   -0.77443E-04   -0.11611E-04 22216   0.626E-02    0.723E-02
DAV:  27    -0.880382817451E+03    0.20184E-04   -0.12720E-05 13152   0.279E-02    0.271E-02
DAV:  28    -0.880382827940E+03   -0.10489E-04   -0.31614E-06 10248   0.334E-02    0.356E-02
DAV:  29    -0.880382827109E+03    0.83119E-06   -0.27611E-06  9928   0.338E-02
   1 F= -.88038283E+03 E0= -.88036810E+03  d E =-.294620E-01
  in kB      43.19991    43.14595    43.18044     0.00000     0.00000     0.00000
  external pressure =       43.18 kB  Pullay stress =        0.00 kB

S3 at 5 GPa, as DFT relaxed it:
P-1; a 6.506, b 9.316, c 14.146, α 87.7, β 83.4, γ 69.6
Lu 2i 0.349 0.375 0.853
Lu 2i 0.405 0.120 0.142
Lu 2i 0.100 0.873 0.854
Lu 2i 0.151 0.627 0.145
Ga 2i 0.242 0.125 0.789
Ga 2i 0.829 0.873 0.039
Ga 2i 0.511 0.374 0.210
Ga 2i 0.991 0.626 0.790
Ga 2i 0.489 0.624 0.962
Ga 2i 0.907 0.624 0.962
Ga 2i 0.739 0.125 0.789
Ga 2i 0.279 0.873 0.039
W 2i 0.437 0.375 0.502
W 2i 0.147 0.375 0.662
W 2i 0.603 0.125 0.338
W 2i 0.313 0.125 0.498
W 2i 0.525 0.125 0.650
W 2i 0.225 0.375 0.349
W 2i 0.187 0.875 0.502
W 2i 0.897 0.875 0.662
W 2i 0.353 0.625 0.338
W 2i 0.063 0.625 0.499
W 2i 0.274 0.625 0.651
W 2i 0.975 0.875 0.349
Lu has 14 to 16 neighbours at 2.85–3.62 Å; Ga has 9 or 10 neighbours at 2.43–3.27 Å; W has 10 to 14 neighbours at 2.53–3.26 Å.

VASP's OSZICAR for S3 at 5 GPa, and the stress from its OUTCAR, to which the script adds a correction for the finite basis (the Pulay stress):
       N       E                     dE             d eps       ncg     rms          rms(c)
DAV:   1    -0.180357390352E+04   -0.18036E+04   -0.10713E+02 50350   0.524E+01    0.584E+01
DAV:   2    -0.186920196421E+04   -0.65628E+02   -0.45770E+02 49855   0.110E+02    0.119E+02
DAV:   3    -0.175172654903E+04    0.11748E+03   -0.27048E+02 46710   0.306E+01    0.763E+01
DAV:   4    -0.176539891927E+04   -0.13672E+02   -0.60539E+01 44690   0.117E+01    0.142E+02
DAV:   5    -0.176042863918E+04    0.49703E+01   -0.13534E+01 50890   0.150E+01    0.185E+02
DAV:   6    -0.176265656143E+04   -0.22279E+01   -0.74319E+00 49800   0.220E+01    0.480E+01
DAV:   7    -0.176223925077E+04    0.41731E+00   -0.28841E+00 48440   0.474E+00    0.170E+01
DAV:   8    -0.176217099009E+04    0.68261E-01   -0.39508E-01 50870   0.173E+00    0.193E+01
DAV:   9    -0.176205902627E+04    0.11196E+00   -0.69037E-02 55800   0.830E-01    0.212E+01
DAV:  10    -0.176157733233E+04    0.48169E+00   -0.16913E-01 46500   0.212E+00    0.159E+01
DAV:  11    -0.176089579316E+04    0.68154E+00   -0.50754E-01 51640   0.358E+00    0.137E+01
DAV:  12    -0.176070360485E+04    0.19219E+00   -0.46014E-01 50420   0.255E+00    0.107E+01
DAV:  13    -0.176073933090E+04   -0.35726E-01   -0.14174E-01 44170   0.914E-01    0.140E+01
DAV:  14    -0.176070696318E+04    0.32368E-01   -0.29341E-02 45080   0.714E-01    0.111E+01
DAV:  15    -0.176063385969E+04    0.73103E-01   -0.58057E-02 47410   0.124E+00    0.775E+00
DAV:  16    -0.176060449629E+04    0.29363E-01   -0.63187E-02 51010   0.104E+00    0.354E+00
DAV:  17    -0.176060804316E+04   -0.35469E-02   -0.22016E-02 49540   0.398E-01    0.401E+00
DAV:  18    -0.176060491284E+04    0.31303E-02   -0.45094E-03 55430   0.310E-01    0.380E+00
DAV:  19    -0.176060401130E+04    0.90153E-03   -0.20825E-03 48100   0.205E-01    0.372E+00
DAV:  20    -0.176060407403E+04   -0.62727E-04   -0.93797E-04 47220   0.289E-01    0.332E+00
DAV:  21    -0.176060388639E+04    0.18764E-03   -0.46033E-03 47620   0.406E-01    0.273E+00
DAV:  22    -0.176060444316E+04   -0.55677E-03   -0.17392E-03 47520   0.107E-01    0.285E+00
DAV:  23    -0.176060324900E+04    0.11942E-02   -0.60512E-04 47180   0.239E-01    0.255E+00
DAV:  24    -0.176060261146E+04    0.63754E-03   -0.19468E-03 47340   0.721E-01    0.222E+00
DAV:  25    -0.176060287244E+04   -0.26098E-03   -0.92790E-04 49530   0.211E-01    0.225E+00
DAV:  26    -0.176060290881E+04   -0.36371E-04   -0.22796E-04 37000   0.414E-02    0.225E+00
DAV:  27    -0.176060296078E+04   -0.51972E-04   -0.25231E-05 25020   0.479E-02    0.226E+00
DAV:  28    -0.176060283850E+04    0.12228E-03   -0.12195E-04 38750   0.922E-02    0.199E+00
DAV:  29    -0.176060265629E+04    0.18221E-03   -0.19674E-04 39340   0.113E-01    0.159E+00
DAV:  30    -0.176060263935E+04    0.16939E-04   -0.71421E-05 33400   0.258E-02    0.152E+00
DAV:  31    -0.176060262446E+04    0.14887E-04   -0.19418E-05 22080   0.249E-02    0.142E+00
DAV:  32    -0.176060264478E+04   -0.20316E-04   -0.20663E-04 35120   0.613E-02    0.104E+00
DAV:  33    -0.176060259037E+04    0.54409E-04   -0.76618E-05 34810   0.293E-02    0.770E-01
DAV:  34    -0.176060252336E+04    0.67010E-04   -0.15584E-05 20670   0.361E-02    0.654E-01
DAV:  35    -0.176060239104E+04    0.13231E-03   -0.69328E-05 30470   0.439E-02    0.401E-01
DAV:  36    -0.176060232733E+04    0.63709E-04   -0.96218E-06 19390   0.469E-02    0.310E-01
DAV:  37    -0.176060223857E+04    0.88769E-04   -0.30300E-05 25370   0.499E-02    0.215E-01
DAV:  38    -0.176060223580E+04    0.27676E-05   -0.18589E-05 21590   0.173E-02
   1 F= -.17606022E+04 E0= -.17605712E+04  d E =-.621548E-01
  in kB      44.61051    43.52732    40.47787    -0.09546    -0.10491     0.45757
  external pressure =       42.87 kB  Pullay stress =        0.00 kB

LuGa2 at 5 GPa, as DFT relaxed it:
Imma; a 4.108, b 6.665, c 7.811, α 90.0, β 90.0, γ 90.0
Lu 4e 0.000 0.750 0.443
Ga 8h 0.000 0.951 0.839
Lu has 18 neighbours at 2.97–4.11 Å; Ga has 10 neighbours at 2.48–3.37 Å.

VASP's OSZICAR for LuGa2 at 5 GPa, and the stress from its OUTCAR, to which the script adds a correction for the finite basis (the Pulay stress):
       N       E                     dE             d eps       ncg     rms          rms(c)
DAV:   1    -0.122419366832E+03   -0.12242E+03   -0.26364E+00 27184   0.126E+01    0.625E+00
DAV:   2    -0.122380874776E+03    0.38492E-01   -0.36139E-01 26800   0.744E+00    0.454E+00
DAV:   3    -0.122397277085E+03   -0.16402E-01   -0.10994E-01 33920   0.181E+00    0.424E+00
DAV:   4    -0.122385884583E+03    0.11393E-01   -0.38839E-02 30976   0.620E-01    0.817E+00
DAV:   5    -0.122396872918E+03   -0.10988E-01   -0.32931E-02 27992   0.132E+00    0.929E-01
DAV:   6    -0.122397033846E+03   -0.16093E-03   -0.24701E-03 28368   0.207E-01    0.765E-01
DAV:   7    -0.122397030695E+03    0.31505E-05   -0.27128E-04 27936   0.535E-02    0.717E-01
DAV:   8    -0.122397000830E+03    0.29865E-04   -0.27257E-05 21480   0.180E-02    0.573E-01
DAV:   9    -0.122397019850E+03   -0.19020E-04   -0.29700E-04 29696   0.615E-02    0.426E-01
DAV:  10    -0.122397049118E+03   -0.29268E-04   -0.20315E-05 19320   0.212E-02    0.374E-01
DAV:  11    -0.122397094266E+03   -0.45149E-04   -0.57528E-05 21704   0.182E-02    0.751E-02
DAV:  12    -0.122397079199E+03    0.15067E-04   -0.46099E-06 17400   0.904E-03    0.227E-03
DAV:  13    -0.122397076149E+03    0.30505E-05   -0.48648E-07 15320   0.360E-03    0.153E-02
DAV:  14    -0.122397078267E+03   -0.21186E-05   -0.17750E-07 12592   0.348E-03    0.504E-03
DAV:  15    -0.122397077418E+03    0.84935E-06   -0.87394E-08 12672   0.234E-03
   1 F= -.12239708E+03 E0= -.12238980E+03  d E =-.145582E-01
  in kB      43.63985    43.79984    48.56111    -0.00000    -0.00000     0.00000
  external pressure =       45.33 kB  Pullay stress =        0.00 kB

W at 5 GPa, as DFT relaxed it:
Im-3m; a 3.145, b 3.145, c 3.145, α 90.0, β 90.0, γ 90.0
W 2a 0.000 0.000 0.000
W has 14 neighbours at 2.72–3.15 Å.

VASP's OSZICAR for W at 5 GPa, and the stress from its OUTCAR, to which the script adds a correction for the finite basis (the Pulay stress):
       N       E                     dE             d eps       ncg     rms          rms(c)
DAV:   1    -0.531434335827E+02   -0.53143E+02   -0.43494E-01  5776   0.485E+00    0.396E+01
DAV:   2    -0.531419890125E+02    0.14446E-02   -0.21062E-03  7512   0.336E-01    0.242E+01
DAV:   3    -0.531424286549E+02   -0.43964E-03   -0.27709E-03  6352   0.377E-01    0.129E+00
DAV:   4    -0.531423224838E+02    0.10617E-03   -0.50719E-05  6688   0.671E-02    0.567E-01
DAV:   5    -0.531423104477E+02    0.12036E-04   -0.26548E-05  6760   0.399E-02    0.162E-01
DAV:   6    -0.531423071179E+02    0.33298E-05   -0.73999E-07  6824   0.743E-03    0.596E-02
DAV:   7    -0.531423078463E+02   -0.72835E-06   -0.41025E-08  3656   0.130E-03    0.282E-03
DAV:   8    -0.531423078072E+02    0.39088E-07   -0.31839E-09  3448   0.380E-04
   1 F= -.53142308E+02 E0= -.53141928E+02  d E =-.759352E-03
  in kB      42.56370    42.56370    42.56370     0.00000     0.00000    -0.00000
  external pressure =       42.56 kB  Pullay stress =        0.00 kB
